# Local structure and the atoms' vibrations: Li4Fe2SnBr14, polymorph S270

The nominal charges in Li4Fe2SnBr14 are Li +1, Fe +3, Sn +4 and Br -1.

Local structure and the atoms' vibrations of polymorph S270: near contacts, from the learned potential's harmonic phonons
| Pair | Contacts in the primitive cell | Mean length (Å) | Static variance (Å²) | Thermal σ² at 20 K (Å²) | At 300 K | Range of lengths (Å) | Range of σ² at 300 K |
| --- | --- | --- | --- | --- | --- | --- | --- |
| Li–Br | 24 | 2.728 | 0.0070 | 0.0139 | 0.0403 | 2.597 to 3.013 | 0.0218 to 0.1019 |
| Fe–Br | 8 | 2.354 | 0.0008 | 0.0019 | 0.0036 | 2.325 to 2.406 | 0.0031 to 0.0045 |
| Sn–Br | 6 | 2.597 | 0.0001 | 0.0018 | 0.0045 | 2.580 to 2.605 | 0.0042 to 0.0047 |

The atoms' vibrations in S270, where β is the reduced partition function ratio for a nominal isotope one unit heavier than the element's mean mass
| Element | Kinetic energy at 300 K (meV) | Mean force constant (N/m) | 1000 ln β per mass unit at 300 K | At 600 K |
| --- | --- | --- | --- | --- |
| Li | 42.49 | 21 | 18.08 | 4.60 |
| Fe | 42.93 | 190 | 2.83 | 0.72 |
| Br | 39.88 | 71 | 0.53 | 0.13 |
| Sn | 40.96 | 210 | 0.71 | 0.18 |

Limits and warnings
The motion is harmonic, so the peaks are symmetric. These values have no error bar of their own. In a shaken cell the potential's harmonic forces are 1.02 times r²SCAN+rVV10's (with parallel spins, and no U), and σ² goes as the inverse square root of that ratio when cold and as its inverse when hot.
The potential has no spins, so magnetic order, its heat capacity and its coupling to the lattice are left out.
In S270 63% of the rms force at 600 K isn't harmonic, so its values at that temperature and above are rough.
For Li in S270 60% of the rms force isn't harmonic at 300 K, so that element's motion is rough from there.
No separate long-range electric term is added to the phonons, so the splitting of longitudinal from transverse optical modes is missing at Γ and rough near it.

Wall time and hardware
The phonons, the pair distributions and the neutron spectra together, in the learned potential, for S270 (21 atoms in the cell): 8 s on one H100 and 20 CPU cores, both shared with up to five other calculations.
